# Phonons of MgGaBO4 in DFT: Mg3Ga2B4O12

Calculated with VASP (r²SCAN+rVV10) and phonopy.

## The displacements

| Run | Atom | Displacement (Å) | Energy above the undisplaced cell (meV) | Restoring force over displacement (eV/Å²) | Electronic steps |
| --- | --- | --- | --- | --- | --- |
| 1 | Mg 1 | −0.0142 −0.0141 0.0000 | 2.79 | 13.433 | 47 |
| 2 | Mg 1 | 0.0000 0.0000 −0.0200 | 1.82 | 9.292 | 39 |
| 3 | Ga 13 | −0.0142 −0.0141 0.0000 | 3.67 | 17.376 | 41 |
| 4 | Ga 13 | 0.0000 0.0000 −0.0200 | 3.34 | 15.026 | 32 |
| 5 | B 25 | −0.0142 −0.0141 0.0000 | 7.62 | 38.377 | 29 |
| 6 | B 25 | 0.0000 0.0000 −0.0200 | 7.80 | 41.726 | 49 |
| 7 | O 37 | −0.0142 −0.0141 0.0000 | 3.02 | 14.992 | 34 |
| 8 | O 37 | 0.0000 0.0000 −0.0200 | 4.15 | 18.588 | 53 |
| 9 | O 49 | −0.0142 −0.0141 0.0000 | 6.68 | 31.446 | 37 |
| 10 | O 49 | 0.0000 0.0000 −0.0200 | 2.07 | 10.379 | 38 |
| 11 | O 61 | −0.0142 −0.0141 0.0000 | 2.36 | 13.598 | 30 |
| 12 | O 61 | 0.0000 0.0000 −0.0200 | 6.13 | 28.807 | 71 |
| 13 | O 73 | −0.0142 −0.0141 0.0000 | 2.58 | 14.910 | 63 |
| 14 | O 73 | 0.0000 0.0000 −0.0200 | 6.71 | 32.838 | 39 |
| 15 | Mg 1 | 0.0142 0.0141 0.0000 | 2.46 | 13.062 | 36 |
| 16 | Mg 1 | 0.0000 0.0000 0.0200 | 1.81 | 8.975 | 56 |
| 17 | Ga 13 | 0.0142 0.0141 0.0000 | 3.51 | 18.328 | 88 |
| 18 | Ga 13 | 0.0000 0.0000 0.0200 | 3.40 | 17.153 | 35 |
| 19 | B 25 | 0.0142 0.0141 0.0000 | 7.22 | 36.931 | 34 |
| 20 | B 25 | 0.0000 0.0000 0.0200 | 8.78 | 41.815 | 40 |
| 21 | O 37 | 0.0142 0.0141 0.0000 | 2.78 | 14.067 | 43 |
| 22 | O 37 | 0.0000 0.0000 0.0200 | 3.29 | 18.649 | 41 |
| 23 | O 49 | 0.0142 0.0141 0.0000 | 5.99 | 32.001 | 38 |
| 24 | O 49 | 0.0000 0.0000 0.0200 | 2.05 | 10.325 | 42 |
| 25 | O 61 | 0.0142 0.0141 0.0000 | 3.24 | 14.114 | 34 |
| 26 | O 61 | 0.0000 0.0000 0.0200 | 5.76 | 30.714 | 41 |
| 27 | O 73 | 0.0142 0.0141 0.0000 | 3.62 | 15.305 | 27 |
| 28 | O 73 | 0.0000 0.0000 0.0200 | 6.06 | 31.019 | 55 |

## The run that the report quotes

```
DAV:  34    -0.764627175684E+03    0.80673E-04   -0.38687E-05   536   0.327E-02    0.888E-02
DAV:  35    -0.764627212513E+03   -0.36829E-04   -0.74602E-06   568   0.208E-02    0.825E-02
DAV:  36    -0.764627175892E+03    0.36621E-04   -0.74165E-06   536   0.148E-02    0.871E-02
DAV:  37    -0.764627161717E+03    0.14175E-04   -0.33684E-06   536   0.124E-02    0.887E-02
DAV:  38    -0.764627132188E+03    0.29529E-04   -0.23462E-06   456   0.169E-02    0.908E-02
DAV:  39    -0.764627126348E+03    0.58393E-05   -0.24589E-06   448   0.503E-03    0.914E-02
DAV:  40    -0.764627125473E+03    0.87528E-06   -0.47290E-07   448   0.587E-03
   1 F= -.76462713E+03 E0= -.76462713E+03  d E =-.790500E-27
```

```
  FREE ENERGIE OF THE ION-ELECTRON SYSTEM (eV)
  ---------------------------------------------------
  free  energy   TOTEN  =      -764.62712547 eV

  energy  without entropy=     -764.62712547  energy(sigma->0) =     -764.62712547
 POSITION                                       TOTAL-FORCE (eV/Angst)
 -----------------------------------------------------------------------------------
     -7.67470     -2.28874     -3.42646        -0.009953      0.000000     -0.844852
     -7.67470     -5.34040     -3.44646         0.017717     -0.000990     -0.033711
     -7.67470     -8.39205     -3.44646         0.017717      0.000990     -0.033711
     -1.51669     -0.76291     -5.84096        -0.008875      0.000069      0.008926
     -1.51669     -3.81457     -5.84096        -0.008875     -0.000069      0.008926
     -1.51669     -6.86622     -5.84096        -0.015316      0.000000      0.009802
     -6.11238     -0.76291     -8.09017        -0.015923     -0.000671      0.017975
     -6.11238     -3.81457     -8.09017        -0.015923      0.000671      0.017975
     -6.11238     -6.86622     -8.09017        -0.016027      0.000000     -0.000516
     -3.07900     -2.28874     -1.19725         0.025270      0.000000      0.004610
     -3.07900     -5.34040     -1.19725         0.017114     -0.000532      0.005929
     -3.07900     -8.39205     -1.19725         0.017114      0.000532      0.005929
     -4.51424     -2.28874     -5.71796         0.026085      0.000000      0.017945
     -4.51424     -5.34040     -5.71796         0.003526     -0.002009      0.026329
     -4.51424     -8.39205     -5.71796         0.003526      0.002009      0.026329
     -4.67715     -0.76291     -3.56945         0.004796      0.004563     -0.010670
     -4.67715     -3.81457     -3.56945         0.004796     -0.004563     -0.010670
     -4.67715     -6.86622     -3.56945         0.000325      0.000000     -0.022662
     -0.08145     -0.76291     -1.07426         0.013336     -0.009810      0.018265
     -0.08145     -3.81457     -1.07426         0.013336      0.009810      0.018265
     -0.08145     -6.86622     -1.07426         0.000091      0.000000      0.026639
     -9.10993     -2.28874     -8.21316         0.002287      0.000000     -0.037207
     -9.10993     -5.34040     -8.21316         0.001471      0.001234     -0.033043
     -9.10993     -8.39205     -8.21316         0.001471     -0.001234     -0.033043
     -9.00274     -2.28874     -3.44530         0.042976      0.000000      0.100992
     -9.00274     -5.34040     -3.44530         0.026593      0.001085      0.005921
     -9.00274     -8.39205     -3.44530         0.026593     -0.001085      0.005921
     -0.18864     -0.76291     -5.84212        -0.038568      0.004548     -0.002009
     -0.18864     -3.81457     -5.84212        -0.038568     -0.004548     -0.002009
     -0.18864     -6.86622     -5.84212        -0.028406      0.000000     -0.000617
     -4.78434     -0.76291     -8.08900        -0.027724      0.000929     -0.007784
     -4.78434     -3.81457     -8.08900        -0.027724     -0.000929     -0.007784
     -4.78434     -6.86622     -8.08900        -0.027340      0.000000     -0.002936
     -4.40705     -2.28874     -1.19841         0.006525      0.000000     -0.002800
     -4.40705     -5.34040     -1.19841         0.024851      0.001763      0.001334
     -4.40705     -8.39205     -1.19841         0.024851     -0.001763      0.001334
     -6.95596     -2.28874     -4.65356        -0.123926      0.000000      0.301947
     -6.95596     -5.34040     -4.65356        -0.033157     -0.013136      0.022972
     -6.95596     -8.39205     -4.65356        -0.033157      0.013136      0.022972
     -2.23543     -0.76291     -4.63385         0.030715      0.001413     -0.011691
     -2.23543     -3.81457     -4.63385         0.030715     -0.001413     -0.011691
     -2.23543     -6.86622     -4.63385         0.030061      0.000000     -0.013955
     -6.83112     -0.76291     -0.00985         0.023047     -0.010972     -0.011371
     -6.83112     -3.81457     -0.00985         0.023047      0.010972     -0.011371
     -6.83112     -6.86622     -0.00985         0.027505      0.000000      0.009684
     -2.36026     -2.28874     -9.27756        -0.031272      0.000000     -0.018560
     -2.36026     -5.34040     -9.27756        -0.028120      0.000919     -0.015693
     -2.36026     -8.39205     -9.27756        -0.028120     -0.000919     -0.015693
     -6.96439     -2.28874     -2.24073         0.116944      0.000000      0.351983
     -6.96439     -5.34040     -2.24073        -0.028630      0.012189      0.020997
     -6.96439     -8.39205     -2.24073        -0.028630     -0.012189      0.020997
     -2.22700     -0.76291     -7.04669         0.028113      0.000501     -0.018099
     -2.22700     -3.81457     -7.04669         0.028113     -0.000501     -0.018099
     -2.22700     -6.86622     -7.04669         0.030594      0.000000     -0.015760
     -6.82269     -0.76291     -6.88444         0.033160      0.009211     -0.014383
     -6.82269     -3.81457     -6.88444         0.033160     -0.009211     -0.014383
     -6.82269     -6.86622     -6.88444         0.030240      0.000000      0.006875
     -2.36869     -2.28874     -2.40298        -0.033201      0.000000     -0.004973
     -2.36869     -5.34040     -2.40298        -0.028683      0.000297     -0.009033
     -2.36869     -8.39205     -2.40298        -0.028683     -0.000297     -0.009033
     -8.23397     -2.28874     -6.36841         0.030168      0.000000      0.043636
     -8.23397     -5.34040     -6.36841         0.013709      0.005958      0.004364
     -8.23397     -8.39205     -6.36841         0.013709     -0.005958      0.004364
     -0.95741     -0.76291     -2.91901        -0.018417      0.003673     -0.007002
     -0.95741     -3.81457     -2.91901        -0.018417     -0.003673     -0.007002
     -0.95741     -6.86622     -2.91901        -0.011290      0.000000     -0.001875
     -5.55310     -0.76291     -1.72470         0.020245      0.028210      0.003609
     -5.55310     -3.81457     -1.72470         0.020245     -0.028210      0.003609
     -5.55310     -6.86622     -1.72470        -0.006247      0.000000     -0.002395
     -3.63828     -2.28874     -7.56271         0.007760      0.000000      0.010310
     -3.63828     -5.34040     -7.56271         0.009148      0.000884      0.004687
     -3.63828     -8.39205     -7.56271         0.009148     -0.000884      0.004687
     -8.12745     -2.28874     -0.63280        -0.024934      0.000000      0.099279
     -8.12745     -5.34040     -0.63280         0.008892     -0.009971      0.015835
     -8.12745     -8.39205     -0.63280         0.008892      0.009971      0.015835
     -1.06393     -0.76291     -8.65462        -0.016962      0.001959      0.003167
     -1.06393     -3.81457     -8.65462        -0.016962     -0.001959      0.003167
     -1.06393     -6.86622     -8.65462        -0.011547      0.000000     -0.005667
     -5.65962     -0.76291     -5.27651        -0.053381     -0.048548      0.027928
     -5.65962     -3.81457     -5.27651        -0.053381      0.048548      0.027928
     -5.65962     -6.86622     -5.27651        -0.013525      0.000000      0.010698
     -3.53176     -2.28874     -4.01091         0.004471      0.000000     -0.022708
     -3.53176     -5.34040     -4.01091         0.007847      0.004462     -0.012206
     -3.53176     -8.39205     -4.01091         0.007847     -0.004462     -0.012206
 -----------------------------------------------------------------------------------
    total drift:                                0.001680     -0.000000      0.002514
```

## Frequencies at the wave vectors that the supercell holds, in THz

(0.333, 0.000, 0.000): 3.77 3.81 4.24 4.45 4.63 4.87 5.69 5.83 6.30 6.35 6.40 6.43 7.30 7.39 7.39 7.58 7.63 7.70 8.16 8.19 8.46 8.49 8.82 9.04 9.12 9.24 9.80 9.96 10.02 10.03 10.07 10.19 10.31 10.59 10.99 11.03 11.54 11.83 11.99 12.03 12.39 12.42 12.50 12.52 13.27 13.88 14.00 14.02 14.43 14.74 14.75 14.85 15.41 15.44 16.02 16.95 17.56 17.93 18.41 18.61 18.71 19.12 19.19 19.28 19.30 19.55 19.63 19.65 23.50 23.51 23.54 24.02 27.89 28.05 28.17 28.50 33.60 33.62 35.24 35.27 40.87 41.37 41.73 41.80

Further known sources of error: the mesh of k-points or wave vectors.
